# Charges and bonding: Ta3Al5Te12N2, polymorph S3

Calculated with VASP (r²SCAN+rVV10, r²SCAN and HSE06).

The nominal charges in Ta3Al5Te12N2 are Ta +5, Al +3, Te -2 and N -3.

Charges and bonding of Ta3Al5Te12N2 in polymorph S3
Structure: S3 (P1), 44 atoms
Method: Bader basins of the density in r²SCAN with rVV10, by critic2

Bader charges (e) and basin volumes (Å³), as each element's mean (± is the change with lighter settings and to HSE06, and at least 0.01)
Ta: +1.42 ± 0.01, nominal charge +5, volume 15.3, sites from +1.37 to +1.51
Al: +2.04 ± 0.02, nominal charge +3, volume 7.6, sites from +1.89 to +2.13
Te: -0.88 ± 0.01, nominal charge -2, volume 44.9, sites from -1.34 to -0.19
N: -1.97 ± 0.01, nominal charge -3, volume 18.1, sites from -2.33 to -1.60
Nominal charges are assumed with the formula, for every polymorph alike, and need not be this structure's oxidation states

Hirshfeld charges (e), as each element's mean
Ta +0.20, Al +0.21, Te -0.08, N -0.36

Least density on the line between neighbours (e/Å³), as a mean, with their mean distance and the ELF there
Ta–N: 0.76 at 2.09 Å, ELF 0.29
Al–N: 0.69 at 1.79 Å, ELF 0.80
Te–Te: 0.40 at 2.84 Å, ELF 0.71
Ta–Te: 0.35 at 2.89 Å, ELF 0.39
Al–Te: 0.34 at 2.64 Å, ELF 0.88
Ta–Ta: 0.31 at 3.06 Å, ELF 0.46
Only the outer shell of Al counts in this ELF, which raises it beside that element even where a bond is ionic. A high value there doesn't show covalent bonding.

Range of the smooth density's electrostatic energy at the nuclei, among each element's sites (eV; not core levels: no exchange, correlation or one-centre terms)
Ta 0.70, Al 0.93, Te 1.18, N 2.33

Wall time and hardware
Rough PBE steps, only to start the orbitals (for the charges), in VASP at 600 eV, 44 atoms of S3 (P1), 8 k-points, 176 bands: 214 s on 16 CPU cores (AMD EPYC)
r²SCAN+rVV10, self-consistent (for the charges), in VASP at 600 eV, 44 atoms of S3 (P1), 8 k-points, 176 bands: 411 s on 16 CPU cores (AMD EPYC)
r²SCAN+rVV10, ELF of converged orbitals (for the charges), in VASP at 600 eV, 44 atoms of S3 (P1), 8 k-points, 176 bands: 12 s on 16 CPU cores (AMD EPYC)
Rough PBE steps, only to start the orbitals (for the charges' error bars), in VASP at 500 eV, 44 atoms of S3 (P1), 4 k-points, 176 bands: 109 s on 16 CPU cores (AMD EPYC)
r²SCAN, self-consistent (for the charges' error bars), in VASP at 500 eV, 44 atoms of S3 (P1), 4 k-points, 176 bands: 180 s on 16 CPU cores (AMD EPYC)
HSE06, self-consistent from converged r²SCAN orbitals (for the charges' error bars), in VASP at 500 eV, 44 atoms of S3 (P1), 4 k-points, 160 bands: 1019 s on 16 CPU cores (AMD EPYC)
Bader basins in critic2, 44 atoms of S3 (P1), grid 144×180×270: 27.0 s with 16 CPU threads (AMD EPYC)
Hirshfeld charges in critic2, 44 atoms of S3 (P1), grid 144×180×270: 23.4 s with 16 CPU threads (AMD EPYC)
